# Phonons of MnO2 in DFT: MnAg2B12O21

Calculated with VASP (r²SCAN+rVV10) and phonopy.

## The displacements

| Run | Atom | Displacement (Å) | Energy above the undisplaced cell (meV) | Restoring force over displacement (eV/Å²) | Electronic steps |
| --- | --- | --- | --- | --- | --- |
| 1 | O 1 | −0.0167 0.0000 −0.0110 | 3.60 | 15.706 | 23 |
| 2 | O 1 | 0.0000 −0.0168 −0.0108 | 3.41 | 16.319 | 24 |
| 3 | Mn 65 | −0.0167 0.0000 −0.0110 | 5.39 | 25.663 | 22 |
| 4 | Mn 65 | 0.0000 −0.0168 −0.0108 | 5.33 | 25.396 | 24 |
| 5 | O 1 | 0.0167 0.0000 0.0110 | 3.35 | 16.285 | 23 |
| 6 | O 1 | 0.0000 0.0168 0.0108 | 3.61 | 16.006 | 23 |
| 7 | Mn 65 | 0.0167 0.0000 0.0110 | 5.39 | 25.645 | 23 |
| 8 | Mn 65 | 0.0000 0.0168 0.0108 | 5.33 | 25.381 | 23 |

## The run that the report quotes

```
DAV:  18    -0.108101519113E+04   -0.16025E-04   -0.15682E-03 35000   0.159E-01    0.300E-02
DAV:  19    -0.108101517186E+04    0.19265E-04   -0.10281E-04 29344   0.527E-02    0.157E-02
DAV:  20    -0.108101515130E+04    0.20564E-04   -0.32000E-06 12888   0.257E-02    0.815E-03
DAV:  21    -0.108101512179E+04    0.29511E-04   -0.22674E-06 11808   0.146E-02    0.337E-03
DAV:  22    -0.108101512788E+04   -0.60909E-05   -0.22591E-06 10648   0.125E-02    0.212E-03
DAV:  23    -0.108101512432E+04    0.35540E-05   -0.16687E-06 10264   0.163E-02    0.333E-03
DAV:  24    -0.108101512515E+04   -0.82502E-06   -0.10723E-06 10240   0.129E-02
   1 F= -.10810151E+04 E0= -.10810151E+04  d E =-.489042E-33  mag=    96.0000
```

```
  FREE ENERGIE OF THE ION-ELECTRON SYSTEM (eV)
  ---------------------------------------------------
  free  energy   TOTEN  =     -1081.01512515 eV

  energy  without entropy=    -1081.01512515  energy(sigma->0) =    -1081.01512515
 POSITION                                       TOTAL-FORCE (eV/Angst)
 -----------------------------------------------------------------------------------
      1.23772     -8.10485    -14.28794         0.054270     -0.059581     -0.066582
      1.23772     -8.10485    -11.43035         0.009456     -0.008269      0.006608
      1.23772     -8.10485     -8.57276         0.013830     -0.012647      0.014012
     -7.40058     -8.10485    -11.43035         0.029874     -0.047144     -0.034522
     -3.08143     -8.10485     -8.57276         0.016179     -0.011741      0.003405
      5.55687     -8.10485    -11.43035         0.009930     -0.008180      0.000772
     -3.08143     -8.10485    -14.28794         0.008472     -0.008210     -0.000631
     -3.08143     -8.10485    -11.43035         0.012602     -0.012884     -0.002009
     -7.40058     -3.65749     -8.57276         0.006601     -0.003005      0.002836
      1.23772     -3.65749    -11.43035         0.004765      0.003210      0.004642
      1.23772     -3.65749     -8.57276         0.004139      0.001122     -0.004063
      1.23772     -3.65749     -5.71518         0.006553     -0.004509     -0.002233
     -3.08143     -3.65749     -8.57276         0.008234     -0.004021      0.002394
     -3.08143     -3.65749     -5.71518        -0.000628      0.004997     -0.002534
      5.55687     -3.65749     -8.57276         0.011910     -0.007869     -0.003201
     -3.08143     -3.65749    -11.43035         0.009598     -0.005556      0.001729
     -7.71645     -5.88117    -10.00156        -0.011312     -0.000070     -0.007733
      0.92185     -5.88117    -12.85915        -0.006921      0.001171      0.007061
      0.92185     -5.88117    -10.00156        -0.005856     -0.003733      0.002686
      0.92185     -5.88117     -7.14397        -0.008046     -0.007023     -0.000696
     -3.39730     -5.88117    -10.00156         0.001392      0.003416     -0.001213
     -3.39730     -5.88117     -7.14397        -0.000258      0.002322      0.009013
      5.24100     -5.88117    -10.00156        -0.007220     -0.004742      0.002051
     -3.39730     -5.88117    -12.85915        -0.001361      0.001549     -0.013862
      0.92185     -1.43380     -4.28638        -0.010245     -0.008001      0.001119
     -7.71645     -1.43380     -7.14397        -0.002741     -0.004833      0.007855
      0.92185     -1.43380    -10.00156        -0.035470     -0.059834     -0.033780
      0.92185     -1.43380     -7.14397        -0.015735     -0.018261     -0.001363
     -3.39730     -1.43380    -10.00156        -0.007823     -0.007043      0.002521
     -3.39730     -1.43380     -7.14397        -0.015904     -0.006425      0.007307
     -3.39730     -1.43380     -4.28638        -0.012893     -0.006696     -0.007263
      5.24100     -1.43380     -7.14397        -0.007891     -0.006641     -0.001214
     -5.24100     -7.46094    -10.00156        -0.013236     -0.041769     -0.033528
      3.39730     -7.46094    -12.85915         0.013505      0.007754      0.007546
      3.39730     -7.46094    -10.00156         0.006143      0.004454      0.000778
      3.39730     -7.46094     -7.14397         0.000601     -0.005939     -0.001381
     -0.92185     -7.46094    -10.00156         0.008571      0.005439      0.002451
     -0.92185     -7.46094     -7.14397         0.008388      0.005886     -0.001299
      7.71645     -7.46094    -10.00156         0.003503      0.005639     -0.007489
     -0.92185     -7.46094    -12.85915         0.000518      0.006054      0.006931
      3.39730     -3.01357     -4.28638         0.010565      0.008803      0.002323
     -5.24100     -3.01357     -7.14397         0.009194      0.013579      0.006912
      3.39730     -3.01357    -10.00156         0.004969      0.012780     -0.007853
      3.39730     -3.01357     -7.14397         0.008326      0.005351     -0.000881
     -0.92185     -3.01357    -10.00156         0.018170      0.016397     -0.001463
     -0.92185     -3.01357     -7.14397         0.014897      0.013900     -0.014221
     -0.92185     -3.01357     -4.28638         0.009272      0.007997      0.001949
      7.71645     -3.01357     -7.14397         0.016052      0.014791      0.008714
      3.08143     -5.23725     -5.71518        -0.012294      0.013708     -0.004285
     -5.55687     -5.23725     -8.57276        -0.011720      0.015668      0.004502
      3.08143     -5.23725    -11.43035        -0.009982      0.009628      0.002507
      3.08143     -5.23725     -8.57276        -0.010112      0.008282     -0.002302
     -1.23772     -5.23725    -11.43035        -0.008318      0.008651      0.001823
     -1.23772     -5.23725     -8.57276        -0.006786      0.006969      0.001930
     -1.23772     -5.23725     -5.71518        -0.004644      0.004686     -0.003644
      7.40058     -5.23725     -8.57276        -0.017331      0.017756     -0.002544
      3.08143     -0.78988     -5.71518        -0.002677      0.000034      0.013786
      3.08143     -0.78988     -2.85759        -0.007190      0.004383      0.006446
     -5.55687     -0.78988     -5.71518         0.044798     -0.052079     -0.076720
      3.08143     -0.78988     -8.57276         0.012101     -0.033687     -0.036507
      7.40058     -0.78988     -5.71518        -0.000377      0.000873      0.003349
     -1.23772     -0.78988     -8.57276        -0.003754     -0.000259     -0.002580
     -1.23772     -0.78988     -5.71518        -0.008159      0.004472     -0.000589
     -1.23772     -0.78988     -2.85759        -0.006765      0.004574      0.000590
     -6.47873     -0.01683     -4.29719        -0.021970      0.372601      0.359732
      2.15958      0.00000     -7.14397        -0.032483      0.042378     -0.074105
      2.15958      0.00000     -4.28638         0.005079      0.000123     -0.015739
      2.15958      0.00000     -1.42879        -0.032514      0.042856     -0.075761
     -2.15958      0.00000     -4.28638        -0.001315      0.006491      0.000186
     -2.15958      0.00000     -1.42879        -0.006579      0.004949     -0.007012
      6.47873      0.00000     -4.28638        -0.001177      0.006556      0.000069
     -2.15958      0.00000     -7.14397         0.008210      0.012815      0.005464
      2.15958     -4.44737     -4.28638        -0.000518     -0.012888     -0.000658
     -6.47873     -4.44737     -7.14397        -0.002714     -0.016377     -0.010674
      2.15958     -4.44737    -10.00156        -0.000865     -0.013221     -0.000583
      2.15958     -4.44737     -7.14397         0.005580     -0.002841      0.010425
     -2.15958     -4.44737    -10.00156        -0.010723     -0.012623     -0.005999
     -2.15958     -4.44737     -7.14397        -0.006804     -0.012414     -0.005598
     -2.15958     -4.44737     -4.28638         0.003604     -0.005594      0.016226
      6.47873     -4.44737     -7.14397        -0.006918     -0.012245     -0.005623
     -4.31915     -6.67105    -11.43035        -0.020333     -0.015430      0.057546
     -4.31915     -6.67105     -8.57276        -0.031178     -0.030695     -0.039270
      4.31915     -6.67105    -11.43035        -0.001940     -0.003677     -0.008969
      4.31915     -6.67105     -8.57276         0.006599      0.003853      0.000727
     -0.00000     -6.67105    -11.43035         0.001066     -0.003024     -0.009732
      0.00000     -6.67105     -8.57276        -0.004727      0.003383      0.001485
      0.00000     -6.67105     -5.71518        -0.006409      0.007665      0.020853
      0.00000     -6.67105    -14.28794         0.046240     -0.054324     -0.002148
      4.31915     -2.22368     -5.71518        -0.004621      0.003185      0.001909
     -4.31915     -2.22368     -8.57276         0.001051     -0.002918     -0.010188
     -4.31915     -2.22368     -5.71518         0.047148     -0.054420     -0.002504
      4.31915     -2.22368     -8.57276        -0.005833      0.008059      0.021004
      0.00000     -2.22368    -11.43035        -0.032049     -0.031541     -0.039017
     -0.00000     -2.22368     -8.57276        -0.020840     -0.016301      0.057632
      0.00000     -2.22368     -5.71518         0.006279      0.003773      0.001112
      0.00000     -2.22368     -2.85759        -0.002075     -0.003799     -0.009151
 -----------------------------------------------------------------------------------
    total drift:                                0.000726     -0.001924     -0.002500
```

## Frequencies at the wave vectors that the supercell holds, in THz

(0.000, 0.500, 0.500): 4.75 4.75 5.28 5.28 8.52 8.52 9.21 9.21 12.03 12.03 16.53 16.53 16.83 16.83 18.70 18.70 23.09 23.09

(0.250, 0.250, −0.250): 5.14 5.83 6.67 7.98 8.75 9.42 10.03 10.23 11.31 12.05 15.79 16.58 17.59 17.85 18.11 19.82 21.70 22.92

(0.000, 0.500, 0.000): 5.37 5.37 5.52 5.52 8.57 8.57 9.79 9.79 12.03 12.03 15.88 15.88 17.04 17.04 19.80 19.80 23.65 23.65

(0.000, 0.000, 0.500): 5.45 5.45 6.00 6.00 8.46 8.46 9.78 9.78 12.10 12.10 15.88 15.88 17.04 17.04 19.85 19.85 23.63 23.63

(0.500, 0.500, 0.500): 6.13 6.13 8.47 8.47 8.54 8.54 9.25 9.25 13.88 13.88 16.53 16.53 17.38 17.38 17.49 17.49 22.14 22.14

(0.500, 0.000, 0.500): 6.62 6.62 7.44 7.44 8.45 8.45 9.28 9.28 13.87 13.87 16.93 16.93 17.23 17.23 19.58 19.58 20.36 20.36

(0.500, 0.500, 0.000): 6.79 6.79 7.56 7.56 8.63 8.63 9.27 9.27 13.88 13.88 17.06 17.06 17.35 17.35 19.55 19.55 20.12 20.12

(0.500, 0.000, 0.000): 7.30 7.30 8.37 8.37 9.06 9.06 9.55 9.55 13.65 13.65 15.54 15.54 17.34 17.34 18.40 18.40 22.02 22.02

Further known sources of error: the phonons' missing dipole–dipole term.
